# Local structure and the atoms' vibrations: Hg2Ge3Ru3Pb4F44, polymorph S105

The nominal charges in Hg2Ge3Ru3Pb4F44 are Hg +2, Ge +4, Ru +4, Pb +4 and F -1.

Local structure and the atoms' vibrations of polymorph S105: near contacts, from the learned potential's harmonic phonons
| Pair | Contacts in the primitive cell | Mean length (Å) | Static variance (Å²) | Thermal σ² at 20 K (Å²) | At 300 K | Range of lengths (Å) | Range of σ² at 300 K |
| --- | --- | --- | --- | --- | --- | --- | --- |
| Ge–F | 18 | 1.795 | 0.0033 | 0.0021 | 0.0027 | 1.724 to 1.922 | 0.0018 to 0.0046 |
| Ru–F | 18 | 1.880 | 0.0038 | 0.0018 | 0.0021 | 1.790 to 2.001 | 0.0015 to 0.0030 |
| Hg–F | 13 | 2.320 | 0.0104 | 0.0035 | 0.0108 | 2.134 to 2.540 | 0.0041 to 0.0226 |
| Pb–F | 20 | 2.107 | 0.0179 | 0.0023 | 0.0042 | 1.927 to 2.380 | 0.0017 to 0.0152 |

The atoms' vibrations in S105, where β is the reduced partition function ratio for a nominal isotope one unit heavier than the element's mean mass
| Element | Kinetic energy at 300 K (meV) | Mean force constant (N/m) | 1000 ln β per mass unit at 300 K | At 600 K |
| --- | --- | --- | --- | --- |
| F | 48.26 | 159 | 18.34 | 4.95 |
| Ge | 48.35 | 615 | 5.03 | 1.36 |
| Ru | 48.13 | 851 | 3.55 | 0.97 |
| Hg | 39.68 | 147 | 0.17 | 0.04 |
| Pb | 40.96 | 389 | 0.41 | 0.11 |

Limits and warnings
The motion is harmonic, so the peaks are symmetric. These values have no error bar of their own.
The potential has no spins, so magnetic order, its heat capacity and its coupling to the lattice are left out.
In S105 51% of the rms force at 600 K isn't harmonic, so its values at that temperature and above are rough.
For Hg in S105 44% of the rms force isn't harmonic at 300 K, so that element's motion is rough from there.
No separate long-range electric term is added to the phonons, so the splitting of longitudinal from transverse optical modes is missing at Γ and rough near it.
The Pb–F shell has no clear end, as the next distance after 2.380 Å is 2.488 Å.
Neutrons are strongly absorbed by natural Hg, and that absorption is left out.

Wall time and hardware
The phonons, the pair distributions and the neutron spectra together, in the learned potential, for S105 (56 atoms in the cell): 122 s on one H100 and 20 CPU cores, both shared with up to five other calculations.
